# A pull to the peak of the stress for F1-1: Na5Zn3CuSi3Se3Cl18

Its self-consistent runs, the preliminary ones and those for corrections included. Energies and band edges depend on the cutoff and k-points, and different programs and functionals share no zero. A gap that is reported also takes in k-points off these meshes
| Program | Functional | Cutoff (eV) | Cell | Å³/atom | k-points | Energy (eV) | Band edges on its mesh (eV) | Pressure (GPa) | Largest force (eV/Å) |
| --- | --- | --- | --- | --- | --- | --- | --- | --- | --- |
| Our DFT code | r2scan+rvv10 | 500 | Na5Cu1Zn3Si3Se3Cl18 | 25.351 | 10 | −61929.11719 | 3.2088 6.1906 | −0.000 | 0.0041 |
| Our DFT code | r2scan+rvv10 | 500 | Na5Cu1Zn3Si3Se3Cl18 | 25.351 | 30 | −61929.11730 | 3.2088 6.1906 | −0.000 | 0.0041 |
| Our DFT code | r2scan+rvv10 | 500 | Na5Cu1Zn3Si3Se3Cl18 | 25.461 | 13 | −61929.11392 | 3.1710 6.1462 | −0.054 | 0.0006 |
| Our DFT code | r2scan+rvv10 | 500 | Na5Cu1Zn3Si3Se3Cl18 | 25.717 | 13 | −61929.10804 | 3.0885 6.0466 | −0.181 | 0.0006 |
| Our DFT code | r2scan+rvv10 | 500 | Na5Cu1Zn3Si3Se3Cl18 | 25.717 | 13 | −61929.10706 | 3.0865 6.0512 | −0.183 | 0.0005 |
| Our DFT code | r2scan+rvv10 | 500 | Na5Cu1Zn3Si3Se3Cl18 | 25.460 | 13 | −61929.10875 | 3.1640 6.1500 | −0.036 | 0.0007 |
| Our DFT code | r2scan+rvv10 | 500 | Na5Cu1Zn3Si3Se3Cl18 | 25.460 | 13 | −61929.11087 | 3.1744 6.1444 | −0.057 | 0.0009 |
| Our DFT code | r2scan+rvv10 | 500 | Na5Cu1Zn3Si3Se3Cl18 | 25.460 | 13 | −61929.11215 | 3.1739 6.1486 | −0.056 | 0.0012 |
| Our DFT code | r2scan+rvv10 | 500 | Na5Cu1Zn3Si3Se3Cl18 | 25.412 | 13 | −61929.11453 | 3.1914 6.1638 | −0.032 | 0.0019 |
| Our DFT code | r2scan+rvv10 | 500 | Na5Cu1Zn3Si3Se3Cl18 | 25.574 | 13 | −61929.07984 | 3.1528 6.0964 | −0.102 | 0.0022 |
| Our DFT code | r2scan+rvv10 | 500 | Na5Cu1Zn3Si3Se3Cl18 | 25.595 | 13 | −61929.08014 | 3.1458 6.0895 | −0.114 | 0.0016 |
| Our DFT code | r2scan+rvv10 | 500 | Na5Cu1Zn3Si3Se3Cl18 | 25.588 | 13 | −61929.08015 | 3.1481 6.0919 | −0.111 | 0.0016 |
| Our DFT code | r2scan+rvv10 | 500 | Na5Cu1Zn3Si3Se3Cl18 | 25.774 | 13 | −61928.98733 | 3.1117 6.0246 | −0.116 | 0.0011 |
| Our DFT code | r2scan+rvv10 | 500 | Na5Cu1Zn3Si3Se3Cl18 | 25.974 | 13 | −61928.99131 | 3.0387 5.9552 | −0.231 | 0.0007 |
| Our DFT code | r2scan+rvv10 | 500 | Na5Cu1Zn3Si3Se3Cl18 | 25.875 | 13 | −61928.99299 | 3.0761 5.9911 | −0.186 | 0.0009 |
| Our DFT code | r2scan+rvv10 | 500 | Na5Cu1Zn3Si3Se3Cl18 | 25.783 | 13 | −61928.99363 | 3.1130 6.0258 | −0.147 | 0.0009 |
| Our DFT code | r2scan+rvv10 | 500 | Na5Cu1Zn3Si3Se3Cl18 | 25.831 | 13 | −61928.99375 | 3.0942 6.0075 | −0.170 | 0.0009 |
| Our DFT code | r2scan+rvv10 | 500 | Na5Cu1Zn3Si3Se3Cl18 | 26.009 | 13 | −61928.86796 | 3.0547 5.9566 | −0.091 | 0.0010 |
| Our DFT code | r2scan+rvv10 | 500 | Na5Cu1Zn3Si3Se3Cl18 | 26.396 | 13 | −61928.87542 | 2.9266 5.8218 | −0.265 | 0.0015 |
| Our DFT code | r2scan+rvv10 | 500 | Na5Cu1Zn3Si3Se3Cl18 | 26.311 | 13 | −61928.87832 | 2.9543 5.8513 | −0.234 | 0.0017 |
| Our DFT code | r2scan+rvv10 | 500 | Na5Cu1Zn3Si3Se3Cl18 | 26.308 | 13 | −61928.87854 | 2.9562 5.8521 | −0.234 | 0.0006 |
| Our DFT code | r2scan+rvv10 | 500 | Na5Cu1Zn3Si3Se3Cl18 | 26.746 | 13 | −61928.71965 | 2.8219 5.7087 | −0.210 | 0.0010 |
| Our DFT code | r2scan+rvv10 | 500 | Na5Cu1Zn3Si3Se3Cl18 | 26.951 | 13 | −61928.73570 | 2.7677 5.6512 | −0.216 | 0.0012 |
| Our DFT code | r2scan+rvv10 | 500 | Na5Cu1Zn3Si3Se3Cl18 | 27.127 | 13 | −61928.74174 | 2.7181 5.6077 | −0.207 | 0.0016 |
| Our DFT code | r2scan+rvv10 | 500 | Na5Cu1Zn3Si3Se3Cl18 | 27.326 | 13 | −61928.74723 | 2.6548 5.5636 | −0.197 | 0.0008 |
| Our DFT code | r2scan+rvv10 | 500 | Na5Cu1Zn3Si3Se3Cl18 | 27.430 | 13 | −61928.74884 | 2.6229 5.5347 | −0.219 | 0.0004 |
| Our DFT code | r2scan+rvv10 | 500 | Na5Cu1Zn3Si3Se3Cl18 | 27.411 | 13 | −61928.74938 | 2.6300 5.5391 | −0.221 | 0.0023 |
| Our DFT code | r2scan+rvv10 | 500 | Na5Cu1Zn3Si3Se3Cl18 | 27.420 | 13 | −61928.74942 | 2.6278 5.5360 | −0.223 | 0.0008 |
| Our DFT code | r2scan+rvv10 | 500 | Na5Cu1Zn3Si3Se3Cl18 | 26.075 | 13 | −61928.94063 | 3.0274 5.9308 | −0.212 | 0.0007 |
| Our DFT code | r2scan+rvv10 | 500 | Na5Cu1Zn3Si3Se3Cl18 | 26.021 | 13 | −61928.94138 | 3.0460 5.9499 | −0.192 | 0.0007 |
| Our DFT code | r2scan+rvv10 | 500 | Na5Cu1Zn3Si3Se3Cl18 | 26.034 | 13 | −61928.94139 | 3.0414 5.9451 | −0.198 | 0.0008 |
| Our DFT code | r2scan+rvv10 | 500 | Na5Cu1Zn3Si3Se3Cl18 | 26.870 | 13 | −61928.81205 | 2.7965 5.6876 | −0.229 | 0.0008 |
| Our DFT code | r2scan+rvv10 | 500 | Na5Cu1Zn3Si3Se3Cl18 | 26.872 | 13 | −61928.81378 | 2.7979 5.6853 | −0.233 | 0.0021 |
| Our DFT code | r2scan+rvv10 | 500 | Na5Cu1Zn3Si3Se3Cl18 | 26.871 | 13 | −61928.81406 | 2.7987 5.6870 | −0.228 | 0.0016 |
| Our DFT code | r2scan+rvv10 | 500 | Na5Cu1Zn3Si3Se3Cl18 | 26.884 | 13 | −61928.81423 | 2.7949 5.6846 | −0.223 | 0.0017 |
| Our DFT code | r2scan+rvv10 | 500 | Na5Cu1Zn3Si3Se3Cl18 | 26.924 | 13 | −61928.81442 | 2.7836 5.6751 | −0.218 | 0.0005 |
| Our DFT code | r2scan+rvv10 | 500 | Na5Cu1Zn3Si3Se3Cl18 | 26.944 | 13 | −61928.81444 | 2.7777 5.6691 | −0.222 | 0.0009 |
| Our DFT code | r2scan+rvv10 | 500 | Na5Cu1Zn3Si3Se3Cl18 | 26.172 | 13 | −61928.91130 | 2.9983 5.8981 | −0.219 | 0.0013 |
| Our DFT code | r2scan+rvv10 | 500 | Na5Cu1Zn3Si3Se3Cl18 | 26.630 | 13 | −61928.84604 | 2.8680 5.7600 | −0.217 | 0.0015 |
| Our DFT code | r2scan+rvv10 | 500 | Na5Cu1Zn3Si3Se3Cl18 | 26.648 | 13 | −61928.84755 | 2.8639 5.7528 | −0.225 | 0.0018 |
| Our DFT code | r2scan+rvv10 | 500 | Na5Cu1Zn3Si3Se3Cl18 | 26.654 | 13 | −61928.84772 | 2.8624 5.7514 | −0.225 | 0.0012 |
| Our DFT code | r2scan+rvv10 | 500 | Na5Cu1Zn3Si3Se3Cl18 | 26.669 | 13 | −61928.84777 | 2.8580 5.7471 | −0.227 | 0.0015 |
| Our DFT code | r2scan+rvv10 | 500 | Na5Cu1Zn3Si3Se3Cl18 | 26.684 | 13 | −61928.84778 | 2.8539 5.7429 | −0.228 | 0.0017 |
